# Tests for magnetic moments: K2Rb2AgHgAs6S18

The nominal charges in K2Rb2AgHgAs6S18 are K +1, Rb +1, Ag +1, Hg +1, As +5 and S -2.

Our DFT code, spin-polarised r²SCAN, polymorph S105, seeded moments: parallel (some lines and columns)
Crystal: 60 atoms, lattice volume = 1600.918 Å³
Starting moments: Σ|m| = 60 μB on 60 of 60 sites
SCF iter   1: F=-153058.197257 eV  dr2=1.44e2  M=1.868 μB ∫|m|=6.457 μB
SCF iter   2: F=-153135.026817 eV  dr2=3.79e1  M=0.000 μB ∫|m|=4.166 μB
SCF iter  10: F=-153155.902199 eV  dr2=3.06e-4  M=0.000 μB ∫|m|=0.254 μB
SCF iter  18: F=-153155.903153 eV  dr2=2.90e-10  M=0.000 μB ∫|m|=0.000 μB
SCF converged after 18 iterations
Magnetization: 0.0000 μB (273.0000 up, 273.0000 down)
Absolute magnetization: 0.0002 μB (∫|ρ↑−ρ↓|, with the PAW one-centre terms)
E sigma→0 (E₀):  -153155.903153 eV

Our DFT code, spin-polarised r²SCAN, polymorph S105, seeded moments: opposed 1 (some lines and columns)
Crystal: 60 atoms, lattice volume = 1600.918 Å³
Starting moments: Σ|m| = 60 μB on 60 of 60 sites
SCF iter   1: F=-153071.592752 eV  dr2=1.29e2  M=0.000 μB ∫|m|=8.905 μB
SCF iter   2: F=-153133.824088 eV  dr2=3.85e1  M=0.000 μB ∫|m|=7.071 μB
SCF iter  10: F=-153155.901588 eV  dr2=2.48e-4  M=0.000 μB ∫|m|=0.285 μB
SCF iter  19: F=-153155.903153 eV  dr2=5.36e-11  M=0.000 μB ∫|m|=0.000 μB
SCF converged after 19 iterations
Magnetization: 0.0000 μB (273.0000 up, 273.0000 down)
Absolute magnetization: 0.0002 μB (∫|ρ↑−ρ↓|, with the PAW one-centre terms)
E sigma→0 (E₀):  -153155.903153 eV

Our DFT code, spin-polarised r²SCAN, polymorph S105, seeded moments: opposed 2 (some lines and columns)
Crystal: 60 atoms, lattice volume = 1600.918 Å³
Starting moments: Σ|m| = 60 μB on 60 of 60 sites
SCF iter   1: F=-153070.475975 eV  dr2=1.30e2  M=-0.013 μB ∫|m|=8.088 μB
SCF iter   2: F=-153133.975741 eV  dr2=3.85e1  M=0.000 μB ∫|m|=6.200 μB
SCF iter  10: F=-153155.901165 eV  dr2=2.07e-4  M=0.000 μB ∫|m|=0.329 μB
SCF iter  19: F=-153155.903153 eV  dr2=5.40e-11  M=0.000 μB ∫|m|=0.000 μB
SCF converged after 19 iterations
Magnetization: 0.0000 μB (273.0000 up, 273.0000 down)
Absolute magnetization: 0.0001 μB (∫|ρ↑−ρ↓|, with the PAW one-centre terms)
E sigma→0 (E₀):  -153155.903153 eV

Our DFT code, spin-polarised r²SCAN, polymorph S164, seeded moments: parallel (some lines and columns)
Crystal: 60 atoms, lattice volume = 1599.250 Å³
Starting moments: Σ|m| = 60 μB on 60 of 60 sites
SCF iter   1: F=-152946.972999 eV  dr2=2.61e2  M=6.386 μB ∫|m|=9.281 μB
SCF iter   2: F=-153102.615425 eV  dr2=8.22e1  M=0.040 μB ∫|m|=4.377 μB
SCF iter  10: F=-153155.832606 eV  dr2=1.13e-3  M=0.000 μB ∫|m|=0.249 μB
SCF iter  19: F=-153155.833760 eV  dr2=6.49e-10  M=0.000 μB ∫|m|=0.000 μB
SCF converged after 19 iterations
Magnetization: 0.0000 μB (273.0000 up, 273.0000 down)
Absolute magnetization: 0.0001 μB (∫|ρ↑−ρ↓|, with the PAW one-centre terms)
E sigma→0 (E₀):  -153155.833760 eV

Our DFT code, spin-polarised r²SCAN, polymorph S164, seeded moments: opposed 1 (some lines and columns)
Crystal: 60 atoms, lattice volume = 1599.250 Å³
Starting moments: Σ|m| = 60 μB on 60 of 60 sites
SCF iter   1: F=-153001.171448 eV  dr2=2.04e2  M=1.105 μB ∫|m|=9.719 μB
SCF iter   2: F=-153106.299991 eV  dr2=7.58e1  M=0.000 μB ∫|m|=6.885 μB
SCF iter  11: F=-153155.831659 eV  dr2=8.61e-5  M=0.000 μB ∫|m|=0.348 μB
SCF iter  20: F=-153155.833760 eV  dr2=3.93e-11  M=0.000 μB ∫|m|=0.000 μB
SCF converged after 20 iterations
Magnetization: 0.0000 μB (273.0000 up, 273.0000 down)
Absolute magnetization: 0.0001 μB (∫|ρ↑−ρ↓|, with the PAW one-centre terms)
E sigma→0 (E₀):  -153155.833760 eV

Our DFT code, spin-polarised r²SCAN, polymorph S164, seeded moments: opposed 2 (some lines and columns)
Crystal: 60 atoms, lattice volume = 1599.250 Å³
Starting moments: Σ|m| = 60 μB on 60 of 60 sites
SCF iter   1: F=-152984.215508 eV  dr2=2.22e2  M=-2.939 μB ∫|m|=10.110 μB
SCF iter   2: F=-153133.988978 eV  dr2=3.94e1  M=0.000 μB ∫|m|=6.185 μB
SCF iter  10: F=-153155.831201 eV  dr2=3.44e-4  M=0.000 μB ∫|m|=0.372 μB
SCF iter  19: F=-153155.833760 eV  dr2=3.00e-10  M=0.000 μB ∫|m|=0.000 μB
SCF converged after 19 iterations
Magnetization: 0.0000 μB (273.0000 up, 273.0000 down)
Absolute magnetization: 0.0002 μB (∫|ρ↑−ρ↓|, with the PAW one-centre terms)
E sigma→0 (E₀):  -153155.833760 eV

Our DFT code, spin-polarised r²SCAN, polymorph S37, seeded moments: parallel (some lines and columns)
Crystal: 60 atoms, lattice volume = 1601.221 Å³
Starting moments: Σ|m| = 60 μB on 60 of 60 sites
SCF iter   1: F=-152933.459403 eV  dr2=2.76e2  M=6.220 μB ∫|m|=9.197 μB
SCF iter   2: F=-153099.413202 eV  dr2=8.72e1  M=0.000 μB ∫|m|=4.351 μB
SCF iter  11: F=-153155.950058 eV  dr2=1.57e-4  M=0.000 μB ∫|m|=0.227 μB
SCF iter  20: F=-153155.950812 eV  dr2=9.81e-11  M=0.000 μB ∫|m|=0.000 μB
SCF converged after 20 iterations
Magnetization: 0.0000 μB (273.0000 up, 273.0000 down)
Absolute magnetization: 0.0001 μB (∫|ρ↑−ρ↓|, with the PAW one-centre terms)
E sigma→0 (E₀):  -153155.950812 eV

Our DFT code, spin-polarised r²SCAN, polymorph S37, seeded moments: opposed 1 (some lines and columns)
Crystal: 60 atoms, lattice volume = 1601.221 Å³
Starting moments: Σ|m| = 60 μB on 60 of 60 sites
SCF iter   1: F=-152994.578983 eV  dr2=2.12e2  M=-1.002 μB ∫|m|=10.454 μB
SCF iter   2: F=-153133.085635 eV  dr2=4.07e1  M=0.000 μB ∫|m|=7.044 μB
SCF iter  10: F=-153155.947846 eV  dr2=3.17e-4  M=0.000 μB ∫|m|=0.411 μB
SCF iter  19: F=-153155.950812 eV  dr2=3.01e-10  M=0.000 μB ∫|m|=0.000 μB
SCF converged after 19 iterations
Magnetization: 0.0000 μB (273.0000 up, 273.0000 down)
Absolute magnetization: 0.0002 μB (∫|ρ↑−ρ↓|, with the PAW one-centre terms)
E sigma→0 (E₀):  -153155.950812 eV

Our DFT code, spin-polarised r²SCAN, polymorph S37, seeded moments: opposed 2 (some lines and columns)
Crystal: 60 atoms, lattice volume = 1601.221 Å³
Starting moments: Σ|m| = 60 μB on 60 of 60 sites
SCF iter   1: F=-152986.907976 eV  dr2=2.20e2  M=0.590 μB ∫|m|=10.079 μB
SCF iter   2: F=-153106.792438 eV  dr2=7.57e1  M=0.000 μB ∫|m|=6.601 μB
SCF iter  11: F=-153155.948596 eV  dr2=8.62e-5  M=0.000 μB ∫|m|=0.355 μB
SCF iter  20: F=-153155.950812 eV  dr2=4.42e-11  M=0.000 μB ∫|m|=0.000 μB
SCF converged after 20 iterations
Magnetization: 0.0000 μB (273.0000 up, 273.0000 down)
Absolute magnetization: 0.0001 μB (∫|ρ↑−ρ↓|, with the PAW one-centre terms)
E sigma→0 (E₀):  -153155.950812 eV

Our DFT code, spin-polarised r²SCAN, polymorph S47, seeded moments: parallel (some lines and columns)
Crystal: 60 atoms, lattice volume = 1593.137 Å³
Starting moments: Σ|m| = 60 μB on 60 of 60 sites
SCF iter   1: F=-152940.558315 eV  dr2=2.68e2  M=6.079 μB ∫|m|=9.100 μB
SCF iter   2: F=-153104.922697 eV  dr2=7.92e1  M=0.000 μB ∫|m|=4.337 μB
SCF iter  10: F=-153155.898360 eV  dr2=9.50e-4  M=0.000 μB ∫|m|=0.242 μB
SCF iter  19: F=-153155.899388 eV  dr2=5.88e-10  M=0.000 μB ∫|m|=0.000 μB
SCF converged after 19 iterations
Magnetization: 0.0000 μB (273.0000 up, 273.0000 down)
Absolute magnetization: 0.0001 μB (∫|ρ↑−ρ↓|, with the PAW one-centre terms)
E sigma→0 (E₀):  -153155.899388 eV

Our DFT code, spin-polarised r²SCAN, polymorph S47, seeded moments: opposed 1 (some lines and columns)
Crystal: 60 atoms, lattice volume = 1593.137 Å³
Starting moments: Σ|m| = 60 μB on 60 of 60 sites
SCF iter   1: F=-152981.780892 eV  dr2=2.25e2  M=-1.269 μB ∫|m|=10.709 μB
SCF iter   2: F=-153133.585184 eV  dr2=4.00e1  M=0.000 μB ∫|m|=7.064 μB
SCF iter  10: F=-153155.896395 eV  dr2=3.30e-4  M=0.000 μB ∫|m|=0.412 μB
SCF iter  19: F=-153155.899388 eV  dr2=5.11e-10  M=0.000 μB ∫|m|=0.000 μB
SCF converged after 19 iterations
Magnetization: 0.0000 μB (273.0000 up, 273.0000 down)
Absolute magnetization: 0.0001 μB (∫|ρ↑−ρ↓|, with the PAW one-centre terms)
E sigma→0 (E₀):  -153155.899388 eV

Our DFT code, spin-polarised r²SCAN, polymorph S47, seeded moments: opposed 2 (some lines and columns)
Crystal: 60 atoms, lattice volume = 1593.137 Å³
Starting moments: Σ|m| = 60 μB on 60 of 60 sites
SCF iter   1: F=-152980.695272 eV  dr2=2.26e2  M=1.658 μB ∫|m|=10.277 μB
SCF iter   2: F=-153111.675667 eV  dr2=6.88e1  M=0.000 μB ∫|m|=6.475 μB
SCF iter  10: F=-153155.896395 eV  dr2=5.05e-4  M=0.000 μB ∫|m|=0.400 μB
SCF iter  19: F=-153155.899388 eV  dr2=3.90e-10  M=0.000 μB ∫|m|=0.000 μB
SCF converged after 19 iterations
Magnetization: 0.0000 μB (273.0000 up, 273.0000 down)
Absolute magnetization: 0.0002 μB (∫|ρ↑−ρ↓|, with the PAW one-centre terms)
E sigma→0 (E₀):  -153155.899388 eV

Our DFT code, spin-polarised r²SCAN, polymorph S5, seeded moments: parallel (some lines and columns)
Crystal: 60 atoms, lattice volume = 1579.580 Å³
Starting moments: Σ|m| = 60 μB on 60 of 60 sites
SCF iter   1: F=-153023.108506 eV  dr2=1.77e2  M=5.557 μB ∫|m|=8.769 μB
SCF iter   2: F=-153115.700823 eV  dr2=6.46e1  M=0.638 μB ∫|m|=4.463 μB
SCF iter  11: F=-153155.980931 eV  dr2=5.78e-3  M=0.000 μB ∫|m|=0.168 μB
SCF iter  21: F=-153155.984425 eV  dr2=4.83e-10  M=0.000 μB ∫|m|=0.000 μB
SCF converged after 21 iterations
Magnetization: 0.0000 μB (273.0000 up, 273.0000 down)
Absolute magnetization: 0.0002 μB (∫|ρ↑−ρ↓|, with the PAW one-centre terms)
E sigma→0 (E₀):  -153155.984425 eV

Our DFT code, spin-polarised r²SCAN, polymorph S5, seeded moments: opposed 1 (some lines and columns)
Crystal: 60 atoms, lattice volume = 1579.580 Å³
Starting moments: Σ|m| = 60 μB on 60 of 60 sites
SCF iter   1: F=-153066.426186 eV  dr2=1.33e2  M=0.710 μB ∫|m|=9.129 μB
SCF iter   2: F=-153118.464449 eV  dr2=6.09e1  M=0.000 μB ∫|m|=6.945 μB
SCF iter  11: F=-153155.982933 eV  dr2=5.02e-5  M=0.000 μB ∫|m|=0.294 μB
SCF iter  20: F=-153155.984425 eV  dr2=2.95e-11  M=0.000 μB ∫|m|=0.000 μB
SCF converged after 20 iterations
Magnetization: 0.0000 μB (273.0000 up, 273.0000 down)
Absolute magnetization: 0.0001 μB (∫|ρ↑−ρ↓|, with the PAW one-centre terms)
E sigma→0 (E₀):  -153155.984425 eV

Our DFT code, spin-polarised r²SCAN, polymorph S5, seeded moments: opposed 2 (some lines and columns)
Crystal: 60 atoms, lattice volume = 1579.580 Å³
Starting moments: Σ|m| = 60 μB on 60 of 60 sites
SCF iter   1: F=-153056.428931 eV  dr2=1.43e2  M=-0.395 μB ∫|m|=8.881 μB
SCF iter   2: F=-153117.267950 eV  dr2=6.28e1  M=-0.000 μB ∫|m|=6.219 μB
SCF iter  11: F=-153155.983234 eV  dr2=5.65e-5  M=0.000 μB ∫|m|=0.251 μB
SCF iter  20: F=-153155.984425 eV  dr2=2.39e-11  M=0.000 μB ∫|m|=0.000 μB
SCF converged after 20 iterations
Magnetization: 0.0000 μB (273.0000 up, 273.0000 down)
Absolute magnetization: 0.0001 μB (∫|ρ↑−ρ↓|, with the PAW one-centre terms)
E sigma→0 (E₀):  -153155.984425 eV

Our DFT code, spin-polarised r²SCAN, polymorph S62, seeded moments: parallel (some lines and columns)
Crystal: 60 atoms, lattice volume = 1598.312 Å³
Starting moments: Σ|m| = 60 μB on 60 of 60 sites
SCF iter   1: F=-153072.487853 eV  dr2=1.26e2  M=2.309 μB ∫|m|=6.962 μB
SCF iter   2: F=-153127.551144 eV  dr2=4.97e1  M=0.000 μB ∫|m|=4.223 μB
SCF iter  10: F=-153155.967125 eV  dr2=4.65e-4  M=0.000 μB ∫|m|=0.283 μB
SCF iter  19: F=-153155.968326 eV  dr2=1.38e-10  M=0.000 μB ∫|m|=0.000 μB
SCF converged after 19 iterations
Magnetization: 0.0000 μB (273.0000 up, 273.0000 down)
Absolute magnetization: 0.0001 μB (∫|ρ↑−ρ↓|, with the PAW one-centre terms)
E sigma→0 (E₀):  -153155.968326 eV

Our DFT code, spin-polarised r²SCAN, polymorph S62, seeded moments: opposed 1 (some lines and columns)
Crystal: 60 atoms, lattice volume = 1598.312 Å³
Starting moments: Σ|m| = 60 μB on 60 of 60 sites
SCF iter   1: F=-153087.283737 eV  dr2=1.10e2  M=0.150 μB ∫|m|=8.971 μB
SCF iter   2: F=-153137.557595 eV  dr2=3.39e1  M=0.000 μB ∫|m|=7.089 μB
SCF iter  10: F=-153155.966664 eV  dr2=1.77e-4  M=0.000 μB ∫|m|=0.299 μB
SCF iter  19: F=-153155.968326 eV  dr2=4.43e-11  M=0.000 μB ∫|m|=0.000 μB
SCF converged after 19 iterations
Magnetization: 0.0000 μB (273.0000 up, 273.0000 down)
Absolute magnetization: 0.0002 μB (∫|ρ↑−ρ↓|, with the PAW one-centre terms)
E sigma→0 (E₀):  -153155.968326 eV

Our DFT code, spin-polarised r²SCAN, polymorph S62, seeded moments: opposed 2 (some lines and columns)
Crystal: 60 atoms, lattice volume = 1598.312 Å³
Starting moments: Σ|m| = 60 μB on 60 of 60 sites
SCF iter   1: F=-153088.431529 eV  dr2=1.09e2  M=-0.000 μB ∫|m|=8.184 μB
SCF iter   2: F=-153137.502754 eV  dr2=3.40e1  M=0.000 μB ∫|m|=6.436 μB
SCF iter  10: F=-153155.966485 eV  dr2=1.69e-4  M=0.000 μB ∫|m|=0.306 μB
SCF iter  19: F=-153155.968326 eV  dr2=4.22e-11  M=0.000 μB ∫|m|=0.000 μB
SCF converged after 19 iterations
Magnetization: 0.0000 μB (273.0000 up, 273.0000 down)
Absolute magnetization: 0.0002 μB (∫|ρ↑−ρ↓|, with the PAW one-centre terms)
E sigma→0 (E₀):  -153155.968326 eV

Our DFT code, spin-polarised r²SCAN, polymorph S77, seeded moments: parallel (some lines and columns)
Crystal: 60 atoms, lattice volume = 1601.987 Å³
Starting moments: Σ|m| = 60 μB on 60 of 60 sites
SCF iter   1: F=-152888.115551 eV  dr2=3.21e2  M=7.392 μB ∫|m|=9.930 μB
SCF iter   2: F=-153132.320086 eV  dr2=4.32e1  M=0.000 μB ∫|m|=4.297 μB
SCF iter  10: F=-153155.845751 eV  dr2=7.17e-4  M=0.000 μB ∫|m|=0.288 μB
SCF iter  19: F=-153155.847047 eV  dr2=6.15e-10  M=0.000 μB ∫|m|=0.000 μB
SCF converged after 19 iterations
Magnetization: 0.0000 μB (273.0000 up, 273.0000 down)
Absolute magnetization: 0.0001 μB (∫|ρ↑−ρ↓|, with the PAW one-centre terms)
E sigma→0 (E₀):  -153155.847047 eV

Our DFT code, spin-polarised r²SCAN, polymorph S77, seeded moments: opposed 1 (some lines and columns)
Crystal: 60 atoms, lattice volume = 1601.987 Å³
Starting moments: Σ|m| = 60 μB on 60 of 60 sites
SCF iter   1: F=-152956.961923 eV  dr2=2.50e2  M=-0.554 μB ∫|m|=10.837 μB
SCF iter   2: F=-153106.222276 eV  dr2=7.62e1  M=0.000 μB ∫|m|=7.127 μB
SCF iter  11: F=-153155.846231 eV  dr2=2.01e-4  M=0.000 μB ∫|m|=0.201 μB
SCF iter  20: F=-153155.847047 eV  dr2=1.73e-10  M=0.000 μB ∫|m|=0.000 μB
SCF converged after 20 iterations
Magnetization: 0.0000 μB (273.0000 up, 273.0000 down)
Absolute magnetization: 0.0001 μB (∫|ρ↑−ρ↓|, with the PAW one-centre terms)
E sigma→0 (E₀):  -153155.847047 eV

Our DFT code, spin-polarised r²SCAN, polymorph S77, seeded moments: opposed 2 (some lines and columns)
Crystal: 60 atoms, lattice volume = 1601.987 Å³
Starting moments: Σ|m| = 60 μB on 60 of 60 sites
SCF iter   1: F=-152950.496138 eV  dr2=2.57e2  M=-1.108 μB ∫|m|=9.390 μB
SCF iter   2: F=-153098.862888 eV  dr2=8.64e1  M=0.000 μB ∫|m|=6.186 μB
SCF iter  11: F=-153155.844882 eV  dr2=1.35e-4  M=0.000 μB ∫|m|=0.344 μB
SCF iter  20: F=-153155.847047 eV  dr2=1.12e-10  M=0.000 μB ∫|m|=0.000 μB
SCF converged after 20 iterations
Magnetization: 0.0000 μB (273.0000 up, 273.0000 down)
Absolute magnetization: 0.0001 μB (∫|ρ↑−ρ↓|, with the PAW one-centre terms)
E sigma→0 (E₀):  -153155.847047 eV

Our DFT code, spin-polarised r²SCAN, polymorph S84, seeded moments: parallel (some lines and columns)
Crystal: 60 atoms, lattice volume = 1596.164 Å³
Starting moments: Σ|m| = 60 μB on 60 of 60 sites
SCF iter   1: F=-152880.494703 eV  dr2=3.29e2  M=8.328 μB ∫|m|=10.804 μB
SCF iter   2: F=-153102.945900 eV  dr2=8.21e1  M=0.000 μB ∫|m|=4.448 μB
SCF iter  10: F=-153155.834442 eV  dr2=1.09e-3  M=0.000 μB ∫|m|=0.267 μB
SCF iter  19: F=-153155.835713 eV  dr2=5.22e-10  M=0.000 μB ∫|m|=0.000 μB
SCF converged after 19 iterations
Magnetization: 0.0000 μB (273.0000 up, 273.0000 down)
Absolute magnetization: 0.0001 μB (∫|ρ↑−ρ↓|, with the PAW one-centre terms)
E sigma→0 (E₀):  -153155.835713 eV

Our DFT code, spin-polarised r²SCAN, polymorph S84, seeded moments: opposed 1 (some lines and columns)
Crystal: 60 atoms, lattice volume = 1596.164 Å³
Starting moments: Σ|m| = 60 μB on 60 of 60 sites
SCF iter   1: F=-152942.144827 eV  dr2=2.65e2  M=-0.356 μB ∫|m|=10.754 μB
SCF iter   2: F=-153133.930990 eV  dr2=3.94e1  M=0.000 μB ∫|m|=7.045 μB
SCF iter  10: F=-153155.832499 eV  dr2=3.20e-4  M=0.000 μB ∫|m|=0.430 μB
SCF iter  19: F=-153155.835713 eV  dr2=2.32e-10  M=0.000 μB ∫|m|=0.000 μB
SCF converged after 19 iterations
Magnetization: 0.0000 μB (273.0000 up, 273.0000 down)
Absolute magnetization: 0.0002 μB (∫|ρ↑−ρ↓|, with the PAW one-centre terms)
E sigma→0 (E₀):  -153155.835713 eV

Our DFT code, spin-polarised r²SCAN, polymorph S84, seeded moments: opposed 2 (some lines and columns)
Crystal: 60 atoms, lattice volume = 1596.164 Å³
Starting moments: Σ|m| = 60 μB on 60 of 60 sites
SCF iter   1: F=-152938.119968 eV  dr2=2.69e2  M=1.128 μB ∫|m|=10.185 μB
SCF iter   2: F=-153100.947989 eV  dr2=8.35e1  M=0.000 μB ∫|m|=6.085 μB
SCF iter  11: F=-153155.833715 eV  dr2=9.89e-5  M=0.000 μB ∫|m|=0.335 μB
SCF iter  20: F=-153155.835713 eV  dr2=6.12e-11  M=0.000 μB ∫|m|=0.000 μB
SCF converged after 20 iterations
Magnetization: 0.0000 μB (273.0000 up, 273.0000 down)
Absolute magnetization: 0.0001 μB (∫|ρ↑−ρ↓|, with the PAW one-centre terms)
E sigma→0 (E₀):  -153155.835713 eV
